# The study of a defect in HSE06 for F1-1: KRbTlP3O9

Its self-consistent runs, the preliminary ones and those for corrections included. Energies and band edges depend on the cutoff and k-points, and different programs and functionals share no zero. A gap that is reported also takes in k-points off these meshes
| Program | Functional | Cutoff (eV) | Cell | Å³/atom | k-points | Energy (eV) | Band edges on its mesh (eV) | Pressure (GPa) | Largest force (eV/Å) |
| --- | --- | --- | --- | --- | --- | --- | --- | --- | --- |
| Our DFT code | r2scan+rvv10 | 500 | Rb4K4Tl4P12O36 | 15.484 | 7 | −94700.73972 | 3.6280 8.7743 | 0.148 | 0.0890 |
| Our DFT code | r2scan+rvv10 | 500 | Rb4K4Tl4P12O36 | 15.476 | 7 | −94700.74392 | 3.6377 8.7797 | 0.002 | 0.0031 |
| Our DFT code | r2scan+rvv10 | 500 | Rb4K4Tl4P12O36 | 15.476 | 26 | −94700.74392 | 3.6593 8.7854 | 0.002 | 0.0031 |
| Our DFT code | r2scan (the frozen core as stored) | 500 | Rb4K4Tl4P12O36 | 15.476 | 7 | −94739.04143 | 3.6472 8.8499 | 0.773 | 0.1003 |
| Our DFT code | r2scan (the frozen core as stored) | 500 | Rb4K4Tl4P12O36 | 15.476 | 26 | −94739.04143 | 3.6683 8.8558 | 0.773 | 0.1003 |
| Our DFT code | r2scan (the frozen core as stored) | 500 | Rb4K4Tl4P12O36 | 15.476 | 26 | −94739.04143 | 3.6683 8.8558 |  |  |
| Our DFT code | hse06 (the frozen core as stored) | 500 | Rb4K4Tl4P12O36 | 15.476 | 4 | −94558.06905 | 3.1814 9.1283 |  |  |
| Our DFT code | r2scan (the frozen core as stored) | 500 | Rb4K4Tl4P12O36 | 15.476 | 14 | −94739.04152 | 3.6715 8.8659 | 0.773 | 0.1003 |
| VASP | r2scan | 420 | Rb4K4Tl4P12O36 | 15.476 | 14 | −753.92690 |  | −1.385 | 0.2938 |
| VASP | r2scan+rvv10 | 420 | Rb4K4Tl4P12O36 | 15.476 | 14 | −742.22967 |  | −2.186 | 0.2262 |
| Our DFT code | r2scan | 500 | Rb4K4Tl4P12O36 | 15.476 | 7 | −94739.12445 | 3.6507 8.8535 | 0.870 | 0.0694 |
| Our DFT code | r2scan | 500 | Rb4K4Tl4P12O36 | 15.476 | 26 | −94739.12445 | 3.6718 8.8594 | 0.870 | 0.0694 |
| Our DFT code | r2scan | 500 | Rb4K4Tl4P12O36 | 15.476 | 7 | −94739.12445 | 3.6507 8.8535 |  |  |

Its other runs
| Program | Run | Functional | Cutoff or basis | Atoms | k-mesh | Charge | Energy (eV) | Levels round the gap (eV) |
| --- | --- | --- | --- | --- | --- | --- | --- | --- |
| VASP | supercell | pbesol | 300 eV | 120 | one point |  | −801.94541 | 0.199 0.242 4.933 5.120 |
| VASP | supercell | pbesol | 300 eV | 119 | one point | -1 | −796.28452 | 0.017 0.122 4.863 5.004 |
| VASP | supercell | pbesol | 300 eV | 119 | one point | -1 | −796.26144 | 0.034 0.088 4.797 5.010 |
| VASP | supercell | pbesol | 300 eV | 119 | one point | -1 | −796.26353 | 0.034 0.121 4.774 4.970 |
| VASP | supercell | pbesol | 300 eV | 119 | one point | +1 | −796.91455 | 0.138 0.198 0.650 4.906 |
| VASP | supercell | pbesol | 300 eV | 119 | one point | +1 | −796.95359 | 0.074 0.106 0.731 4.890 |
| VASP | supercell | pbesol | 300 eV | 119 | one point | +1 | −796.91645 | 0.128 0.197 0.674 4.909 |
| VASP | supercell | pbesol | 300 eV | 119 | one point |  | −796.52645 | 0.074 0.207 4.883 5.010; 0.073 0.094 0.408 4.928 |
| VASP | supercell | pbesol | 300 eV | 119 | one point |  | −796.50713 | 0.055 0.252 4.874 5.006; 0.054 0.127 0.398 4.918 |
| VASP | supercell | pbesol | 300 eV | 119 | one point |  | −796.52273 | 0.082 0.200 4.886 5.012; 0.077 0.103 0.385 4.931 |
| VASP | supercell | r2scan+rvv10 | 420 eV | 120 | one point |  | −1484.54471 | −0.133 −0.103 5.088 5.290 |
| VASP | supercell | r2scan+rvv10 | 420 eV | 119 | one point | -1 | −1428.44065 | −0.336 −0.245 4.995 5.241 |
| VASP | supercell | r2scan+rvv10 | 420 eV | 119 | one point | +1 | −1428.57787 | −0.242 −0.204 0.620 5.141 |
| VASP | supercell distorted for a carrier | pbesol | 300 eV | 119 | one point | -1 | −795.23908 | 1.044 1.345 4.800 4.964 |
| VASP | supercell distorted for a carrier | pbesol | 300 eV | 119 | one point | -1 | −795.20519 | 0.723 1.340 4.810 4.963 |
| VASP | supercell distorted for a carrier | pbesol | 300 eV | 119 | one point | -1 | −795.32963 | 0.128 1.796 4.907 5.085 |
| VASP | supercell distorted for a carrier | pbesol | 300 eV | 119 | one point | -1 | −795.12356 | 0.916 1.682 4.779 4.922 |
| VASP | supercell distorted for a carrier | pbesol | 300 eV | 119 | one point | -1 | −795.14644 | 0.889 1.661 4.783 4.924 |
| VASP | supercell distorted for a carrier | r2scan+rvv10 | 420 eV | 119 | one point | -1 | −1427.36198 | −0.243 1.630 5.160 5.320 |
| VASP | supercell | pbesol | 300 eV | 119 | one point | -1 | −796.28161 | 0.025 0.145 4.860 5.006 |
| VASP | supercell | pbesol | 300 eV | 120 | one point |  | −801.94075 | 0.197 0.240 4.935 5.116 |
| VASP | supercell | hse06 | 420 eV | 119 | one point | -1 | −959.39664 | −0.825 −0.719 5.313 5.573 |
| VASP | supercell | hse06 | 420 eV | 120 | one point |  | −964.79834 | −0.614 −0.571 5.406 5.607 |
| VASP | supercell | hse06 | 420 eV | 119 | one point |  | −959.33356 | −0.726 −0.565 5.436 5.622; −0.752 −0.702 0.801 5.531 |
